# A search for the first decomposition for F1-1: Li18ScAlCrGa2FeP12

Its self-consistent runs, the preliminary ones and those for corrections included. Energies and band edges depend on the cutoff and k-points, and different programs and functionals share no zero
| Program | Functional | Cutoff (eV) | Cell | Å³/atom | k-points | Energy (eV) | Pressure (GPa) | Largest force (eV/Å) |
| --- | --- | --- | --- | --- | --- | --- | --- | --- |
| VASP | r2scan+rvv10 (spin) | 500 | Cr4P4 | 12.566 | 16 | −105.29585 |  | 0.1022 |
| VASP | r2scan+rvv10 (spin) | 600 | Cr4P4 | 12.642 | 22 | −105.38688 | −0.025 | 0.0145 |
| VASP | r2scan+rvv10 | 500 | Cr4P4 | 12.642 | 54 | −104.51342 |  | 0.9898 |
| VASP | r2scan+rvv10 (spin) | 500 | Cr4P4 | 12.642 | 54 | −105.31179 |  | 0.0546 |
| VASP | r2scan+rvv10 (spin) | 500 | Cr4P4 | 12.642 | 54 | −105.20005 |  | 0.3878 |
| VASP | r2scan+rvv10 (spin) | 500 | Cr4P4 | 12.642 | 54 | −105.07382 |  | 0.1153 |
| VASP | r2scan+rvv10 (spin) | 500 | Cr4P4 | 12.642 | 54 | −105.39427 |  | 0.2874 |
| VASP | r2scan+rvv10 (spin) | 500 | Cr8P8 | 12.642 | 40 | −211.20477 |  | 0.1930 |
| VASP | r2scan+rvv10 (spin) | 500 | Cr4P4 | 12.642 | 56 | −105.30949 |  | 0.0571 |
| VASP | r2scan+rvv10 (spin) | 500 | Cr8P8 | 12.642 | 63 | −211.02183 |  | 0.5428 |
| VASP | r2scan+rvv10 (spin) | 500 | Cr8P8 | 12.642 | 40 | −210.54479 |  | 0.3437 |
| VASP | r2scan+rvv10 (spin) | 500 | Cr4P4 | 12.642 | 60 | −105.30817 |  | 0.0484 |
| VASP | r2scan+rvv10 (spin) | 500 | Cr4P4 | 14.426 | 52 | −104.91889 |  | 0.6515 |
| VASP | r2scan+rvv10 (spin) | 500 | Cr4P4 | 14.426 | 52 | −105.14059 |  | 0.3967 |
| VASP | r2scan+rvv10 (spin) | 500 | Cr4P4 | 14.426 | 52 | −104.50033 |  | 0.9989 |
| VASP | r2scan+rvv10 (spin) | 600 | Cr4P4 | 13.763 | 22 | −106.06781 | 0.008 | 0.0073 |
| VASP | r2scan+rvv10 (spin) | 600 | Cr4P4 | 13.739 | 20 | −106.07056 | 0.014 | 0.0074 |
| VASP | r2scan+rvv10 (spin) | 600 | Cr8P8 | 13.069 | 14 | −211.55663 | −0.065 | 0.0115 |
| VASP | r2scan+rvv10 (spin) | 600 | Cr4P4 | 13.980 | 20 | −105.76838 | −0.012 | 0.0201 |
| VASP | r2scan+rvv10 (spin) | 600 | Cr4P4 | 13.968 | 20 | −105.76861 | −0.056 | 0.0129 |
| VASP | r2scan+rvv10 (spin) | 600 | Cr4P4 | 13.739 | 81 | −106.06929 | 0.163 | 0.0183 |
| VASP | r2scan+rvv10 (spin) | 600 | Cr4P4 | 13.968 | 81 | −105.75889 | 0.247 | 0.0158 |
| VASP | r2scan+rvv10 (spin) | 500 | Cr4P4 | 12.566 | 60 | −105.29721 |  | 0.1257 |
| VASP | r2scan+rvv10 (spin) | 500 | Cr4P4 | 12.566 | 60 | −105.38540 |  | 0.3082 |
| VASP | r2scan+rvv10 (spin) | 500 | Cr4P4 | 12.566 | 60 | −105.06675 |  | 0.1953 |
| VASP | r2scan+rvv10 (spin) | 500 | Cr4P4 | 13.739 | 52 | −105.45499 |  | 0.5110 |
| VASP | r2scan+rvv10 (spin) | 500 | Cr4P4 | 13.739 | 52 | −105.99468 |  | 0.0181 |
| VASP | r2scan+rvv10 (spin) | 500 | Cr4P4 | 13.739 | 52 | −105.16076 |  | 1.0538 |
| VASP | r2scan+rvv10 (spin) | 500 | Cr4P4 | 13.739 | 52 | −105.44168 |  | 0.5218 |
| VASP | r2scan+rvv10 (spin) | 500 | Cr8P8 | 13.739 | 32 | −211.28038 |  | 0.5718 |
| VASP | r2scan+rvv10 (spin) | 500 | Fe4P4 | 11.047 | 16 | −99.70680 |  | 0.0627 |
| VASP | r2scan+rvv10 (spin) | 600 | Fe4P4 | 11.061 | 24 | −99.98262 | 0.056 | 0.0172 |
| VASP | r2scan+rvv10 | 500 | Fe4P4 | 11.061 | 60 | −99.33775 |  | 0.3709 |
| VASP | r2scan+rvv10 (spin) | 500 | Fe4P4 | 11.061 | 60 | −99.69493 |  | 0.0404 |
| VASP | r2scan+rvv10 (spin) | 500 | Fe4P4 | 11.061 | 60 | −99.81320 |  | 0.0741 |
| VASP | r2scan+rvv10 (spin) | 500 | Fe4P4 | 11.061 | 60 | −99.85314 |  | 0.0580 |
| VASP | r2scan+rvv10 (spin) | 500 | Fe4P4 | 11.061 | 60 | −99.95762 |  | 0.1458 |
| VASP | r2scan+rvv10 (spin) | 500 | Fe8P8 | 11.061 | 48 | −198.68580 |  | 0.3544 |
| VASP | r2scan+rvv10 (spin) | 500 | Fe4P4 | 11.061 | 63 | −99.69807 |  | 0.0717 |
| VASP | r2scan+rvv10 (spin) | 500 | Fe8P8 | 11.061 | 54 | −198.68128 |  | 0.3595 |
| VASP | r2scan+rvv10 (spin) | 500 | Fe4P4 | 11.061 | 69 | −99.69607 |  | 0.0646 |
| VASP | r2scan+rvv10 (spin) | 500 | Fe8P8 | 11.061 | 54 | −198.68130 |  | 0.3630 |
| VASP | r2scan+rvv10 (spin) | 500 | Fe4P4 | 12.622 | 52 | −98.71057 |  | 0.4208 |
| VASP | r2scan+rvv10 (spin) | 500 | Fe4P4 | 12.622 | 52 | −99.35559 |  | 0.5236 |
| VASP | r2scan+rvv10 (spin) | 500 | Fe4P4 | 12.622 | 52 | −99.05486 |  | 0.4396 |
| VASP | r2scan+rvv10 (spin) | 600 | Fe4P4 | 11.211 | 24 | −100.26757 | 0.251 | 0.0128 |
| VASP | r2scan+rvv10 (spin) | 600 | Fe4P4 | 11.225 | 24 | −100.26800 | 0.118 | 0.0191 |
| VASP | r2scan+rvv10 (spin) | 600 | Fe4P4 | 11.211 | 99 | −100.26298 | 0.175 | 0.0073 |
| VASP | r2scan+rvv10 (spin) | 600 | Fe4P4 | 11.225 | 99 | −100.26297 | −0.047 | 0.0242 |
| VASP | r2scan+rvv10 (spin) | 500 | Li6P2 | 14.714 | 10 | −48.40952 |  | 0.0117 |
| VASP | r2scan+rvv10 | 600 | Li6P2 | 14.565 | 8 | −48.41711 | 0.006 | 0.0061 |
| VASP | r2scan+rvv10 | 600 | Li6P2 | 14.565 | 24 | −48.44381 | −0.128 | 0.0093 |
| VASP | r2scan+rvv10 (spin) | 500 | Sc1P1 | 18.893 | 10 | −25.83370 |  | 0.0000 |
| VASP | r2scan+rvv10 | 600 | Sc1P1 | 18.618 | 29 | −25.85864 | 0.175 | 0.0000 |
| VASP | r2scan+rvv10 (spin) | 500 | Sc1P1 | 18.618 | 45 | −25.84605 |  | 0.0000 |
| VASP | r2scan+rvv10 | 500 | Sc1P1 | 18.618 | 45 | −25.84605 |  | 0.0000 |
| VASP | r2scan+rvv10 | 600 | Sc1P1 | 18.618 | 104 | −25.85796 | 0.212 | 0.0000 |
| VASP | r2scan+rvv10 (spin) | 500 | Al2Li6P4 | 16.582 | 11 | −83.34404 |  | 0.0753 |
| VASP | r2scan+rvv10 | 600 | Al2Li6P4 | 16.410 | 6 | −83.25833 | 0.024 | 0.0132 |
| VASP | r2scan+rvv10 | 600 | Al2Li6P4 | 16.410 | 22 | −83.37023 | −0.138 | 0.0824 |
| VASP | r2scan+rvv10 (spin) | 500 | Ga4Li12P8 | 16.342 | 8 | −181.24568 |  | 0.0680 |
| VASP | r2scan+rvv10 | 600 | Ga4Li12P8 | 16.317 | 5 | −180.97805 | 0.001 | 0.0183 |
| VASP | r2scan+rvv10 | 600 | Ga4Li12P8 | 16.317 | 14 | −181.31466 | −0.188 | 0.0776 |
| VASP | r2scan+rvv10 (spin) | 500 | Cr6P3 | 12.386 | 12 | −128.93373 |  | 0.1734 |
| VASP | r2scan+rvv10 (spin) | 600 | Cr6P3 | 13.043 | 16 | −129.21149 | −0.016 | 0.0036 |
| VASP | r2scan+rvv10 (spin) | 600 | Cr6P3 | 12.958 | 16 | −129.19489 | −0.034 | 0.0005 |
| VASP | r2scan+rvv10 | 500 | Cr6P3 | 12.958 | 25 | −125.33324 |  | 0.0637 |
| VASP | r2scan+rvv10 (spin) | 500 | Cr6P3 | 12.958 | 25 | −129.07252 |  | 0.0095 |
| VASP | r2scan+rvv10 (spin) | 500 | Cr6P3 | 12.958 | 25 | −129.07253 |  | 0.0104 |
| VASP | r2scan+rvv10 (spin) | 500 | Cr6P3 | 12.958 | 45 | −128.34456 |  | 0.5289 |
| VASP | r2scan+rvv10 (spin) | 500 | Cr6P3 | 12.958 | 45 | −128.50558 |  | 0.8613 |
| VASP | r2scan+rvv10 (spin) | 500 | Cr12P6 | 12.958 | 19 | −256.29473 |  | 0.5970 |
| VASP | r2scan+rvv10 (spin) | 500 | Cr6P3 | 12.958 | 30 | −129.07531 |  | 0.0050 |
| VASP | r2scan+rvv10 (spin) | 500 | Cr6P3 | 14.787 | 25 | −126.39896 |  | 0.3599 |
| VASP | r2scan+rvv10 (spin) | 500 | Cr6P3 | 14.787 | 25 | −128.46457 |  | 0.0740 |
| VASP | r2scan+rvv10 (spin) | 500 | Cr6P3 | 14.787 | 45 | −127.71280 |  | 0.5589 |
| VASP | r2scan+rvv10 (spin) | 600 | Cr6P3 | 12.958 | 56 | −129.19627 | 0.484 | 0.0118 |
| VASP | r2scan+rvv10 (spin) | 500 | Ga1Fe3 | 12.038 | 10 | −57.06329 |  | 0.0000 |
| VASP | r2scan+rvv10 (spin) | 600 | Ga1Fe3 | 11.951 | 19 | −57.24491 | 0.218 | 0.0000 |
| VASP | r2scan+rvv10 | 500 | Ga1Fe3 | 11.951 | 28 | −53.52297 |  | 0.0000 |
| VASP | r2scan+rvv10 (spin) | 500 | Ga1Fe3 | 11.951 | 28 | −57.06094 |  | 0.0000 |
| VASP | r2scan+rvv10 (spin) | 500 | Ga1Fe3 | 11.951 | 63 | −56.02124 |  | 0.0000 |
| VASP | r2scan+rvv10 (spin) | 500 | Ga2Fe6 | 11.951 | 32 | −111.92749 |  | 0.0000 |
| VASP | r2scan+rvv10 (spin) | 500 | Ga1Fe3 | 11.951 | 30 | −57.05798 |  | 0.0000 |
| VASP | r2scan+rvv10 (spin) | 500 | Ga2Fe6 | 11.951 | 32 | −113.03022 |  | 0.3971 |
| VASP | r2scan+rvv10 (spin) | 500 | Ga2Fe6 | 11.951 | 32 | −111.97192 |  | 0.7439 |
| VASP | r2scan+rvv10 (spin) | 600 | Ga1Fe3 | 11.951 | 110 | −57.25313 | −0.341 | 0.0000 |
